# Phonons of ZnO in DFT: Mg5Zn4O2F14

Calculated with VASP (r²SCAN+rVV10) and phonopy.

## The displacements

| Run | Atom | Displacement (Å) | Energy above the undisplaced cell (meV) | Restoring force over displacement (eV/Å²) | Electronic steps |
| --- | --- | --- | --- | --- | --- |
| 1 | O 1 | 0.0129 0.0112 −0.0104 | 2.93 | 13.380 | 13 |
| 2 | O 1 | −0.0129 0.0112 0.0104 | 2.77 | 12.946 | 13 |
| 3 | Zn 33 | 0.0129 0.0112 −0.0104 | 2.43 | 10.833 | 14 |
| 4 | Zn 33 | −0.0129 0.0112 0.0104 | 2.58 | 11.368 | 15 |
| 5 | O 1 | −0.0129 −0.0112 0.0104 | 2.72 | 12.566 | 13 |
| 6 | O 1 | 0.0129 −0.0112 −0.0104 | 2.88 | 12.998 | 17 |
| 7 | Zn 33 | −0.0129 −0.0112 0.0104 | 2.49 | 11.586 | 16 |
| 8 | Zn 33 | 0.0129 −0.0112 −0.0104 | 2.34 | 11.113 | 14 |

## The run that the report quotes

```
DAV:   7    -0.562523578191E+03   -0.37603E-04   -0.12870E-03  9432   0.709E-01    0.218E-02
DAV:   8    -0.562523636606E+03   -0.58415E-04   -0.52510E-04  9496   0.325E-01    0.153E-02
DAV:   9    -0.562523666894E+03   -0.30288E-04   -0.57315E-04  6304   0.454E-01    0.184E-02
DAV:  10    -0.562523675151E+03   -0.82575E-05   -0.17116E-04  6256   0.532E-01    0.925E-03
DAV:  11    -0.562523680838E+03   -0.56864E-05   -0.52384E-05  6712   0.132E-01    0.520E-03
DAV:  12    -0.562523683067E+03   -0.22290E-05   -0.10522E-05  5256   0.424E-02    0.671E-03
DAV:  13    -0.562523683553E+03   -0.48599E-06   -0.39827E-06  3920   0.104E-01
   1 F= -.56252368E+03 E0= -.56252368E+03  d E =-.125531E-10
```

```
  FREE ENERGIE OF THE ION-ELECTRON SYSTEM (eV)
  ---------------------------------------------------
  free  energy   TOTEN  =      -562.52368355 eV

  energy  without entropy=     -562.52368355  energy(sigma->0) =     -562.52368355
 POSITION                                       TOTAL-FORCE (eV/Angst)
 -----------------------------------------------------------------------------------
     -4.83413      6.54089      5.81123        -0.178723     -0.150894      0.133540
     -1.61568      6.52971      5.82163         0.020038     -0.003582      0.005673
      1.61568      6.52971      5.82163         0.003961      0.000499      0.002980
      4.84705      6.52971      5.82163         0.015206      0.000003      0.003826
      0.00000      3.73126      0.62289        -0.004656      0.001240      0.005583
      3.23137      3.73126      0.62289         0.009444      0.022748      0.006150
      0.00000      9.32815      5.82163         0.003100      0.001878      0.001552
      3.23137      9.32815      5.82163        -0.001361     -0.000590      0.001407
      4.84705     12.12660      5.82163         0.001377      0.001545      0.000374
      1.61568      6.52971      0.62289        -0.001395      0.003745      0.003619
      4.84705      6.52971      0.62289         0.000665      0.003588      0.001521
      1.61568     12.12660      5.82163        -0.001365     -0.001041     -0.001099
      9.69410      9.32815      0.62289         0.002056      0.002169      0.000270
      0.00000      9.32815      0.62289         0.011502      0.018386      0.003177
      3.23137      9.32815      0.62289        -0.007101      0.003650      0.004511
      6.46273      9.32815      0.62289        -0.000200     -0.002022      0.001731
      6.46273      7.46252     -1.97648         0.008570     -0.008075     -0.009362
      3.23137     13.05941      3.22226        -0.003791     -0.002567      0.004794
      6.46273     13.05941      3.22226         0.000722      0.001550      0.005834
      3.23137      7.46252     -1.97648         0.002109      0.000197      0.002744
     -1.61568      4.66407      3.22226         0.001149     -0.003288      0.002569
      1.61568      4.66407      3.22226        -0.001303      0.000457      0.004157
      4.84705      4.66407      3.22226         0.001122      0.000878      0.006848
      1.61568     10.26096      8.42099        -0.001934     -0.002632      0.005609
     -3.23137      7.46252      3.22226         0.010838      0.005593     -0.021924
     -0.00000      7.46252      3.22226         0.003544      0.002790      0.000786
      3.23137      7.46252      3.22226        -0.000759      0.001375      0.004128
      6.46273      7.46252      3.22226        -0.005702     -0.000108     -0.000333
      8.07841     10.26096      3.22226        -0.001384      0.002428      0.001693
      4.84705      4.66407     -1.97648         0.004313      0.003539     -0.000180
      1.61568     10.26096      3.22226        -0.001928      0.013469     -0.012547
      4.84705     10.26096      3.22226        -0.001921     -0.000981      0.003834
      1.61568     12.12660      2.59871         0.007437     -0.000367     -0.060049
      4.84705     12.12660      2.59871         0.000160     -0.006170     -0.009599
      8.07842     12.12660      2.59871        -0.001123     -0.008400     -0.003400
      4.84705      6.52971     -2.60002        -0.005075     -0.008515      0.000464
      0.00000      3.73126      2.59871         0.000403     -0.001513     -0.005539
      3.23137      3.73126      2.59871        -0.000124     -0.007447     -0.010855
      0.00000      9.32815      7.79745         0.000078     -0.007028     -0.004778
      3.23137      9.32815      7.79745         0.000238     -0.005096     -0.002591
     -1.61568      6.52971      2.59871        -0.006372     -0.003258     -0.000041
      1.61568      6.52971      2.59871        -0.000633     -0.008088     -0.003573
      4.84705      6.52971      2.59871         0.002189     -0.006297     -0.004164
      1.61568     12.12660      7.79745         0.005428     -0.002043      0.003102
      9.69410      9.32815      2.59871        -0.001386     -0.014453      0.000570
      0.00000      9.32815      2.59871        -0.005547     -0.012219      0.001906
      3.23137      9.32815      2.59871         0.005872     -0.009071     -0.003535
      6.46273      9.32815      2.59871         0.001474     -0.007782     -0.002426
      6.46273      7.46252     -0.00066         0.000288      0.006440      0.002671
      3.23137     13.05941      5.19808         0.000523      0.006451     -0.001342
      6.46273     13.05941      5.19808         0.000348      0.000202     -0.005216
      3.23137      7.46252     -0.00066         0.000140      0.003932     -0.002684
      4.84705     10.26096     -0.00066         0.001024      0.013593     -0.002280
      8.07841     10.26096     -0.00066        -0.000320      0.006709     -0.002936
     11.30978     10.26096     -0.00066        -0.005965      0.003999     -0.006876
      1.61568     10.26096     -0.00066         0.006254      0.049432      0.004067
     -3.23137      7.46252      5.19808         0.101525      0.066159     -0.043800
     -0.00000      7.46252      5.19808        -0.005508      0.003562     -0.000975
      3.23137      7.46252      5.19808        -0.003638      0.007844     -0.004186
      6.46273      7.46252      5.19808         0.015699      0.006276     -0.004559
      1.61568      4.66407     -0.00066         0.005215      0.001140     -0.001758
      4.84705      4.66407     -0.00066        -0.006058      0.002337      0.000172
      1.61568     10.26096      5.19808        -0.000880      0.006929      0.003422
      4.84705     10.26096      5.19808         0.002141      0.006794     -0.002677
 -----------------------------------------------------------------------------------
    total drift:                                0.002012     -0.003032      0.042558
```

## Frequencies at the wave vectors that the supercell holds, in THz

(0.000, 0.500, 0.000): 2.47 3.68 3.88 4.99 7.05 7.75 13.20 13.22 14.51 14.90 16.25 16.52

(−0.250, 0.375, 0.000): 2.77 2.86 4.06 5.14 5.89 7.30 12.57 13.26 14.36 15.31 15.61 16.80

(−0.250, −0.375, 0.500): 2.86 2.86 4.75 4.75 7.76 7.76 13.35 13.35 15.12 15.12 16.21 16.21

(0.000, −0.250, 0.500): 2.87 2.87 3.48 3.48 6.50 6.50 13.29 13.29 13.60 13.60 16.65 16.65

(−0.250, 0.125, 0.500): 2.97 2.97 3.36 3.36 6.13 6.13 13.20 13.20 13.51 13.51 16.63 16.63

(0.500, 0.000, 0.500): 3.21 3.21 3.38 3.38 8.02 8.02 13.70 13.70 13.90 13.90 16.53 16.53

(0.500, 0.250, 0.000): 3.55 3.70 4.88 4.89 6.62 7.29 13.22 14.05 14.84 15.09 15.69 16.43

Further known sources of error: the phonons' missing dipole–dipole term.
